# Optical properties: Li20Zr2Ti, polymorph F3

Li20Zr2Ti is treated as an alloy, with no charges.

Optical properties of Li20Zr2Ti in polymorph F3
Orderings: F3-1 (P1), 46 atoms, standing for 97% of the weight at 300 K; F3-4 (P1), 46 atoms, standing for 3% of the weight at 300 K
Each share includes any other orderings that were assigned to it
Method: independent electrons in r²SCAN+rVV10, with an assumed damping of 0.1 eV
Left out: excitons, local fields (not in the ±; a field response has them), transitions that need a phonon, spin–orbit coupling in the spectrum, bands over 20 eV up, off-diagonal parts between bands
The means and the spread mix two methods: the principal plasma energies are BoltzTraP2's in F3-1 (P1) (1.538, 3.303 and 4.181 eV, from a separate interpolation of the bands), and VASP's rougher ones in F3-4 (P1)
Not reliable: VASP's plasma energy along an axis with only two k-points, where symmetry can cancel the velocity, and so the anisotropy and the infrared along it
Not in the ±: the smearing and the few k-points, which can lower or raise VASP's plasma energy, in other structures often by over 10%


VASP, squared plasma energy along x, y, z in ordering F3-1 (P1) (eV²; no gap; filling smeared by 0.2 eV; no spin)
7×4×2: 17.502, 17.587, 3.665
8×4×2: 22.102, 23.314, 2.884
9×5×2: 21.611, 22.121, 3.549
mean: 20.405, 21.007, 3.366
used in its place: principal plasma energies from a separate interpolation of the bands in BoltzTraP2 (their errors aren't in the ± below), along their own axes: 1.538 eV along (0.00, 0.00, 1.00), 3.303 eV along (-0.03, 1.00, 0.00) and 4.181 eV along (1.00, 0.03, 0.00)
no free electrons' plasma edge (ε₁ is already positive at 0.1 eV) along: y, z

Highest prominent peak of the loss function below 20 eV in ordering F3-1 (P1)
9.0 eV: 2.03

Colour of reflected daylight in ordering F3-1 (P1) (CIELAB)
L* 89, a* 0, b* 5

Weighted means (of the mean spectrum of three close k-meshes; ± is their scatter, and at least the last digit; the count along a₃ wasn't varied)
Plasma energy of the free electrons, as a root mean square (eV): 3.22; by ordering 3.20, 3.73
Least principal plasma energy (eV): 1.54; by ordering 1.54, 1.78
Greatest principal plasma energy (eV): 4.19; by ordering 4.18, 4.60
Plasma edge along x, where ε₁ first rises through zero (eV): 8.14 ± 0.48; by ordering 8.14, 8.40
Reflectance at 193 nm (%): 36.2 ± 1.4; by ordering 36.0, 39.9
Reflectance at 450 nm (%): 67.5 ± 2.8; by ordering 67.4, 70.8
Reflectance at 589 nm (%): 75.1 ± 1.2; by ordering 75.0, 77.7
Reflectance at 1550 nm (%): 91.9 ± 0.9; by ordering 91.9, 92.4

Wall time and hardware
Rough PBE steps, only to start the orbitals (for the spectrum; the 2 starts that it took to settle the electrons), in VASP at 600 eV, 46 atoms of F3-1 (P1), 34 k-points, 140 bands: 3217 s on 16 CPU cores (AMD EPYC)
r²SCAN+rVV10, self-consistent (for the spectrum; the 2 passes that it took to settle the electrons), in VASP at 600 eV, 46 atoms of F3-1 (P1), 34 k-points, 140 bands: 14357 s on 16 CPU cores (AMD EPYC)
r²SCAN+rVV10, dielectric function at the held density (for the spectrum), in VASP at 600 eV, 46 atoms of F3-1 (P1), 30 k-points, 368 bands: 1254 s on 16 CPU cores (AMD EPYC)
r²SCAN+rVV10, dielectric function at the held density (for the spectrum), in VASP at 600 eV, 46 atoms of F3-1 (P1), 36 k-points, 368 bands: 1463 s on 16 CPU cores (AMD EPYC)
r²SCAN+rVV10, dielectric function at the held density (for the spectrum), in VASP at 600 eV, 46 atoms of F3-1 (P1), 46 k-points, 368 bands: 1735 s on 16 CPU cores (AMD EPYC)
Rough PBE steps, only to start the orbitals (for the spectrum; the 2 starts that it took to settle the electrons), in VASP at 600 eV, 46 atoms of F3-4 (P1), 34 k-points, 140 bands: 2383 s on 16 CPU cores (AMD EPYC)
r²SCAN+rVV10, self-consistent (for the spectrum; the 2 passes that it took to settle the electrons), in VASP at 600 eV, 46 atoms of F3-4 (P1), 34 k-points, 140 bands: 10238 s on 16 CPU cores (AMD EPYC)
r²SCAN+rVV10, dielectric function at the held density (for the spectrum), in VASP at 600 eV, 46 atoms of F3-4 (P1), 30 k-points, 368 bands: 844 s on 16 CPU cores (AMD EPYC)
r²SCAN+rVV10, dielectric function at the held density (for the spectrum), in VASP at 600 eV, 46 atoms of F3-4 (P1), 36 k-points, 368 bands: 971 s on 16 CPU cores (AMD EPYC)
r²SCAN+rVV10, dielectric function at the held density (for the spectrum), in VASP at 600 eV, 46 atoms of F3-4 (P1), 46 k-points, 368 bands: 1272 s on 16 CPU cores (AMD EPYC)
